# Thermal conductivity of the lattice: Cs8Na8LiGaCuAgCl20, polymorph S227

The nominal charges in Cs8Na8LiGaCuAgCl20 are Cs +1, Na +1, Li +1, Ga +1, Cu +1, Ag +1 and Cl -1.

Thermal conductivity of the lattice of polymorph S227, from three-phonon and isotope scattering in the learned potential (phono3py, relaxation times, with the terms between branches)
| T (K) | Mean over directions (W/(m K)) | Share from coherence between branches |
| --- | --- | --- |
| 100 | 0.788 | 26% |
| 200 | 0.535 | 50% |
| 300 | 0.456 | 61% |
| 600 | 0.363 | 76% |
| 900 | 0.320 | 82% |

At 300 K, in W/(m K)
| Mean | Error bar | Along a | Along b | Along c | Mean with 30 nm grains |
| --- | --- | --- | --- | --- | --- |
| 0.46 | ±0.09 | 0.467 | 0.470 | 0.396 | 0.402 |

Sources of the error bar of S227, added in quadrature
| Source | Arithmetic | Change (W/(m K)) |
| --- | --- | --- |
| Mesh, carried on to an endless one | (0.456 − 0.432)/(∛(100/48) − 1) | 0.087 |
| Range of the constants | 0.436 − 0.432 | 0.004 |

Diffusivity κ/C and effusivity √(κC) of S227, from the mean conductivity and the harmonic heat capacity
| T (K) | κ (W/(m K)) | C (MJ/(m³ K)) | Diffusivity (mm²/s) | Effusivity (W √s/(m² K)) |
| --- | --- | --- | --- | --- |
| 100 | 0.788 | 1.14 | 0.692 | 950 |
| 300 | 0.456 | 1.44 | 0.317 | 810 |
| 600 | 0.363 | 1.48 | 0.246 | 730 |

The modes of S227 at 300 K, with medians weighted by the heat carried as particles
| Median frequency (THz) | Speed (km/s) | Lifetime (ps) | Mean free path (nm) |
| --- | --- | --- | --- |
| 0.7 | 1.66 | 6.1 | 13 |

Anharmonicity of S227
| T (K) | Width ÷ frequency, capped at 100%, mean by heat capacity | Heat capacity in overdamped modes | Anharmonic share of the rms force |
| --- | --- | --- | --- |
| 100 | 2.5% | 0.0% | 27% |
| 300 | 7.8% | 0.0% | 46% |
| 600 | 15.6% | 0.0% | 59% |

Limits and warnings
The bar is the mean's alone, and covers the mesh and the range of the third-order constants, but those constants weren't tested against DFT for S227. It doesn't cover the harmonic supercell's size, four-phonon scattering, the shift of frequencies with temperature or defects, which may matter more.
In S227 46% of the rms force at 300 K isn't harmonic, so its values at that temperature and above are rough.
No separate long-range electric term is added to the phonons, so the splitting of longitudinal from transverse optical modes is missing at Γ and rough near it.
The values are for a perfect crystal, and assume that the phase survives at each temperature.

Wall time and hardware
The test of anharmonicity, the third-order constants and phono3py's three runs, in the learned potential, for S227 (40 atoms in the cell): 793 s on one H100 and 20 CPU cores, both shared with up to five other calculations.




Further known sources of error: the mesh of k-points or wave vectors.